# The linear electro-optic effect: TbPrHf2F14, polymorph S42

The nominal charges in TbPrHf2F14 are Tb +3, Pr +3, Hf +4 and F -1.

The modes are from r²SCAN+rVV10, and the response to a field from r²SCAN, in our DFT code. The log of the vibrations tells of the 4f electrons.

A field changes the inverse of ε∞ by r times the field, which is the linear electro-optic effect. In a field too fast for the crystal to change its shape, r has two parts. The electrons' is −4d/n⁴ along a principal axis, from the second-harmonic tensor d that was calculated with the piezoelectricity. In pm/V, with the light's pairs xx, yy, zz, yz, xz and xy as rows and the field along x, y and z as columns, it is:

```
 0.000   0.006   0.000
 0.000   0.061   0.000
 0.000  -0.011   0.000
 0.007   0.000  -0.012
 0.000   0.007   0.000
 0.006   0.000   0.007
```

The ions' part comes from modes that both carry a dipole p and have a Raman tensor R. A field E moves the mode by p·E/ω², which changes ε∞ by 4πR/V times that. The dipoles and tensors are those calculated for the infrared and Raman spectra. Each mode gives the following to r₂₂, the largest entry of the whole, and to its own largest entry, in pm/V:

| cm⁻¹ | Symmetry | Size of p (e/√amu) | Size of R (Å²/√amu) | To r₂₂ | Its largest |
| --- | --- | --- | --- | --- | --- |
| 43.3 | A | 0.0267 | 0.095 | 0.0837 | 0.1057 |
| 61.8 | B | 0.2377 | 0.034 | 0.0000 | 0.1411 |
| 66.5 | A | 0.1353 | 0.082 | -0.0304 | 0.2503 |
| 73.8 | A | 0.1334 | 0.076 | 0.0451 | 0.2026 |
| 79.7 | B | 0.0471 | 0.091 | 0.0000 | 0.0532 |
| 83.0 | A | 0.0869 | 0.031 | -0.0230 | 0.0342 |
| 88.3 | B | 0.0401 | 0.117 | 0.0000 | 0.0344 |
| 96.6 | B | 0.0739 | 0.166 | 0.0000 | 0.0906 |
| 100.4 | A | 0.2822 | 0.044 | 0.0911 | 0.0973 |
| 106.1 | A | 0.0330 | 0.117 | -0.0298 | 0.0298 |
| 106.1 | B | 0.1665 | 0.132 | 0.0000 | 0.0890 |
| 113.5 | B | 0.2896 | 0.054 | 0.0000 | 0.0866 |
| 116.6 | A | 0.2016 | 0.035 | 0.0212 | 0.0556 |
| 121.0 | B | 0.1524 | 0.050 | 0.0000 | 0.0359 |
| 129.4 | B | 0.1544 | 0.043 | 0.0000 | 0.0292 |
| 130.4 | A | 0.0197 | 0.060 | 0.0059 | 0.0059 |
| 136.2 | A | 0.1917 | 0.108 | 0.0694 | 0.0949 |
| 137.2 | B | 0.3521 | 0.017 | 0.0000 | 0.0247 |
| 139.3 | B | 0.2315 | 0.165 | 0.0000 | 0.1397 |
| 142.9 | B | 0.4912 | 0.063 | 0.0000 | 0.1221 |
| 143.2 | A | 0.0889 | 0.118 | 0.0593 | 0.0593 |
| 149.3 | A | 0.1771 | 0.093 | 0.0152 | 0.0600 |
| 154.3 | B | 0.1414 | 0.139 | 0.0000 | 0.0433 |
| 155.5 | A | 0.0899 | 0.200 | 0.0263 | 0.0563 |
| 159.1 | B | 0.3485 | 0.064 | 0.0000 | 0.0626 |
| 161.6 | A | 0.5515 | 0.115 | -0.0131 | 0.2113 |
| 162.5 | A | 0.0850 | 0.115 | 0.0121 | 0.0345 |
| 163.8 | B | 0.4349 | 0.019 | 0.0000 | 0.0221 |
| 168.1 | B | 0.2937 | 0.113 | 0.0000 | 0.0715 |
| 172.3 | A | 0.3120 | 0.191 | -0.0611 | 0.1914 |
| 174.2 | B | 0.0879 | 0.143 | 0.0000 | 0.0212 |
| 178.1 | A | 0.4151 | 0.119 | 0.1201 | 0.1299 |
| 184.0 | A | 0.1421 | 0.188 | -0.0333 | 0.0706 |
| 186.5 | B | 0.4461 | 0.035 | 0.0000 | 0.0282 |
| 192.0 | A | 0.1402 | 0.105 | 0.0109 | 0.0276 |
| 196.4 | B | 0.3804 | 0.031 | 0.0000 | 0.0185 |
| 197.8 | A | 0.0304 | 0.170 | -0.0119 | 0.0119 |
| 201.0 | B | 0.1579 | 0.062 | 0.0000 | 0.0185 |
| 203.7 | B | 0.1041 | 0.085 | 0.0000 | 0.0166 |
| 204.5 | A | 0.6187 | 0.263 | 0.3123 | 0.3123 |
| 211.3 | B | 0.0933 | 0.037 | 0.0000 | 0.0049 |
| 212.9 | A | 0.3602 | 0.510 | -0.3449 | 0.3449 |
| 214.6 | A | 0.1871 | 0.181 | 0.0667 | 0.0667 |
| 217.2 | B | 0.1583 | 0.120 | 0.0000 | 0.0274 |
| 225.3 | A | 0.4265 | 0.126 | -0.0075 | 0.1165 |
| 226.9 | B | 0.4286 | 0.074 | 0.0000 | 0.0486 |
| 231.1 | B | 0.0831 | 0.323 | 0.0000 | 0.0346 |
| 233.1 | A | 0.0225 | 0.301 | -0.0077 | 0.0105 |
| 240.8 | B | 0.6725 | 0.139 | 0.0000 | 0.1326 |
| 243.2 | B | 0.3523 | 0.323 | 0.0000 | 0.1130 |
| 244.7 | A | 0.0894 | 0.426 | -0.0480 | 0.0480 |
| 259.6 | B | 0.4622 | 0.079 | 0.0000 | 0.0400 |
| 260.2 | A | 0.1655 | 0.153 | -0.0100 | 0.0362 |
| 263.9 | A | 0.1961 | 0.199 | -0.0391 | 0.0478 |
| 267.8 | B | 0.0409 | 0.346 | 0.0000 | 0.0123 |
| 268.0 | A | 0.0315 | 0.320 | -0.0001 | 0.0116 |
| 273.3 | B | 0.8310 | 0.023 | 0.0000 | 0.0177 |
| 281.4 | B | 0.4075 | 0.045 | 0.0000 | 0.0154 |
| 286.9 | A | 0.0130 | 0.576 | 0.0036 | 0.0070 |
| 294.4 | B | 0.1220 | 0.224 | 0.0000 | 0.0205 |
| 300.4 | A | 0.1286 | 0.093 | 0.0004 | 0.0101 |
| 305.8 | A | 0.0665 | 0.619 | -0.0248 | 0.0413 |
| 307.1 | B | 0.1659 | 0.229 | 0.0000 | 0.0245 |
| 313.2 | A | 0.0656 | 0.598 | 0.0148 | 0.0353 |
| 319.7 | A | 0.1279 | 0.074 | -0.0005 | 0.0066 |
| 320.7 | B | 0.3793 | 0.065 | 0.0000 | 0.0150 |
| 328.6 | B | 0.2068 | 0.240 | 0.0000 | 0.0369 |
| 329.1 | A | 0.0664 | 0.056 | -0.0007 | 0.0025 |
| 332.4 | B | 0.4208 | 0.088 | 0.0000 | 0.0176 |
| 342.6 | A | 0.4410 | 0.194 | -0.0447 | 0.0695 |
| 342.7 | B | 0.1739 | 0.269 | 0.0000 | 0.0329 |
| 349.0 | A | 0.3408 | 0.444 | -0.0382 | 0.1262 |
| 350.4 | B | 0.3061 | 0.144 | 0.0000 | 0.0189 |
| 352.8 | A | 0.1796 | 0.158 | 0.0137 | 0.0151 |
| 357.3 | A | 0.0559 | 0.417 | -0.0003 | 0.0142 |
| 363.7 | A | 0.2016 | 0.509 | 0.0403 | 0.0629 |
| 365.9 | B | 0.1244 | 0.383 | 0.0000 | 0.0193 |
| 381.4 | B | 0.4853 | 0.008 | 0.0000 | 0.0016 |
| 385.9 | A | 0.0047 | 0.903 | 0.0027 | 0.0027 |
| 390.1 | A | 0.1059 | 0.168 | -0.0084 | 0.0096 |
| 392.2 | B | 0.1113 | 0.297 | 0.0000 | 0.0137 |
| 411.2 | A | 0.3316 | 0.387 | 0.0751 | 0.0751 |
| 414.6 | B | 0.7380 | 0.103 | 0.0000 | 0.0310 |
| 426.2 | A | 0.3746 | 0.590 | -0.1066 | 0.1066 |
| 430.9 | B | 0.6493 | 0.546 | 0.0000 | 0.0807 |
| 434.8 | A | 0.1347 | 0.553 | 0.0398 | 0.0398 |
| 440.3 | A | 0.4433 | 0.180 | 0.0389 | 0.0389 |
| 440.3 | B | 0.4123 | 0.653 | 0.0000 | 0.0711 |
| 442.7 | B | 0.0242 | 0.400 | 0.0000 | 0.0025 |
| 445.2 | B | 0.1464 | 0.211 | 0.0000 | 0.0108 |
| 447.4 | A | 0.0923 | 0.484 | 0.0098 | 0.0171 |
| 453.5 | A | 0.6577 | 0.181 | -0.0185 | 0.0396 |
| 461.6 | B | 0.2838 | 0.186 | 0.0000 | 0.0152 |
| 472.8 | B | 1.5466 | 0.035 | 0.0000 | 0.0149 |
| 479.4 | A | 0.1534 | 0.639 | -0.0127 | 0.0448 |
| 490.5 | B | 0.0327 | 0.397 | 0.0000 | 0.0036 |
| 500.7 | A | 0.7591 | 0.383 | 0.0274 | 0.0881 |
| 506.7 | A | 0.2698 | 0.534 | 0.0058 | 0.0451 |
| 558.5 | A | 0.0844 | 0.109 | -0.0002 | 0.0023 |
| 560.5 | B | 0.6757 | 0.072 | 0.0000 | 0.0086 |
| 579.5 | B | 0.3360 | 0.139 | 0.0000 | 0.0095 |
| 608.7 | B | 0.3651 | 0.040 | 0.0000 | 0.0028 |
| 619.4 | A | 0.0074 | 1.623 | -0.0020 | 0.0022 |
| 629.0 | B | 0.0407 | 0.130 | 0.0000 | 0.0010 |
| 634.6 | A | 0.1008 | 0.332 | -0.0054 | 0.0062 |

Together with the electrons' part, the tensor at zero strain is:

```
 0.000   0.109   0.000
 0.000   0.350   0.000
 0.000   0.121   0.000
 0.154   0.000  -0.075
 0.000   0.012   0.000
-0.042   0.000   0.164
```

So r₂₂ is 0.061 from the electrons plus 0.289 from the ions, or 0.350 pm/V. The bound on d gives an error of 0.003, an error of 0.0708 Å² in each atom's Raman slopes 0.105, the tests of the frequencies 0.001 and the error of ε∞ 0.000, which is 0.105 in quadrature. A slow field also strains the crystal, which adds a part that isn't included. The light's frequency is taken as zero.

The error bars are numerical, and rounded up. They leave out the functional's own error, which is usually the larger, and all effects of temperature.
